# A shear to the peak of the stress for F1-1: CsAl3HgH12

Its self-consistent runs, the preliminary ones and those for corrections included. Energies and band edges depend on the cutoff and k-points, and different programs and functionals share no zero. A gap that is reported also takes in k-points off these meshes
| Program | Functional | Cutoff (eV) | Cell | Å³/atom | k-points | Energy (eV) | Band edges on its mesh (eV) | Pressure (GPa) | Largest force (eV/Å) |
| --- | --- | --- | --- | --- | --- | --- | --- | --- | --- |
| Our DFT code | r2scan+rvv10 | 500 | Cs2Hg2Al6H24 | 12.367 | 14 | −42642.22652 | 2.7399 5.6606 | 0.005 | 0.0084 |
| Our DFT code | r2scan+rvv10 | 500 | Cs2Hg2Al6H24 | 12.367 | 50 | −42642.22717 | 2.7400 5.6519 | 0.003 | 0.0085 |
| Our DFT code | r2scan+rvv10 | 500 | Cs2Hg2Al6H24 | 12.367 | 23 | −42642.22558 | 2.7418 5.6706 | 0.003 | 0.0008 |
| Our DFT code | r2scan+rvv10 | 500 | Cs2Hg2Al6H24 | 12.491 | 23 | −42642.21595 | 2.6283 5.5821 | −0.294 | 0.0009 |
| Our DFT code | r2scan+rvv10 | 500 | Cs2Hg2Al6H24 | 12.491 | 23 | −42642.21871 | 2.6643 5.6010 | −0.223 | 0.0006 |
| Our DFT code | r2scan+rvv10 | 500 | Cs2Hg2Al6H24 | 12.491 | 23 | −42642.22084 | 2.6603 5.5979 | −0.175 | 0.0020 |
| Our DFT code | r2scan+rvv10 | 500 | Cs2Hg2Al6H24 | 12.367 | 23 | −42642.22453 | 2.7413 5.6714 | −0.000 | 0.0011 |
| Our DFT code | r2scan+rvv10 | 500 | Cs2Hg2Al6H24 | 12.367 | 23 | −42642.22370 | 2.7498 5.6645 | −0.000 | 0.0006 |
| Our DFT code | r2scan+rvv10 | 500 | Cs2Hg2Al6H24 | 12.368 | 23 | −42642.22565 | 2.7401 5.6716 | 0.001 | 0.0014 |
| Our DFT code | r2scan+rvv10 | 500 | Cs2Hg2Al6H24 | 12.370 | 23 | −42642.20282 | 2.7443 5.6999 | 0.023 | 0.0005 |
| Our DFT code | r2scan+rvv10 | 500 | Cs2Hg2Al6H24 | 12.384 | 23 | −42642.20288 | 2.7347 5.6913 | −0.001 | 0.0012 |
| Our DFT code | r2scan+rvv10 | 500 | Cs2Hg2Al6H24 | 12.406 | 23 | −42642.12985 | 2.7446 5.7403 | 0.064 | 0.0003 |
| Our DFT code | r2scan+rvv10 | 500 | Cs2Hg2Al6H24 | 12.441 | 23 | −42642.13023 | 2.7190 5.7187 | −0.001 | 0.0014 |
| Our DFT code | r2scan+rvv10 | 500 | Cs2Hg2Al6H24 | 12.498 | 23 | −42642.01926 | 2.7541 5.7075 | 0.100 | 0.0012 |
| Our DFT code | r2scan+rvv10 | 500 | Cs2Hg2Al6H24 | 12.555 | 23 | −42642.02130 | 2.7275 5.6746 | 0.002 | 0.0002 |
| Our DFT code | r2scan+rvv10 | 500 | Cs2Hg2Al6H24 | 12.558 | 23 | −42642.02137 | 2.7296 5.6744 | −0.001 | 0.0001 |
| Our DFT code | r2scan+rvv10 | 500 | Cs2Hg2Al6H24 | 12.676 | 23 | −42641.91604 | 3.0149 5.5806 | −0.066 | 0.0010 |
| Our DFT code | r2scan+rvv10 | 500 | Cs2Hg2Al6H24 | 12.636 | 23 | −42641.91684 | 3.0436 5.6045 | −0.024 | 0.0006 |
| Our DFT code | r2scan+rvv10 | 500 | Cs2Hg2Al6H24 | 12.595 | 23 | −42641.91731 | 3.0631 5.6255 | 0.005 | 0.0006 |
| Our DFT code | r2scan+rvv10 | 500 | Cs2Hg2Al6H24 | 12.592 | 23 | −42641.91747 | 3.0613 5.6265 | 0.001 | 0.0009 |
| Our DFT code | r2scan+rvv10 | 500 | Cs2Hg2Al6H24 | 12.500 | 23 | −42642.08008 | 2.7225 5.7102 | 0.000 | 0.0017 |
| Our DFT code | r2scan+rvv10 | 500 | Cs2Hg2Al6H24 | 12.500 | 23 | −42642.08014 | 2.7244 5.7110 | −0.000 | 0.0006 |
| Our DFT code | r2scan+rvv10 | 500 | Cs2Hg2Al6H24 | 12.575 | 23 | −42641.97197 | 3.0120 5.6148 | −0.016 | 0.0004 |
| Our DFT code | r2scan+rvv10 | 500 | Cs2Hg2Al6H24 | 12.560 | 23 | −42641.97353 | 3.0233 5.6260 | −0.021 | 0.0008 |
| Our DFT code | r2scan+rvv10 | 500 | Cs2Hg2Al6H24 | 12.539 | 23 | −42641.97391 | 3.0323 5.6369 | −0.006 | 0.0009 |
| Our DFT code | r2scan+rvv10 | 500 | Cs2Hg2Al6H24 | 12.530 | 23 | −42641.97401 | 3.0368 5.6410 | 0.000 | 0.0006 |
| Our DFT code | r2scan+rvv10 | 500 | Cs2Hg2Al6H24 | 12.529 | 23 | −42642.05173 | 2.7239 5.6933 | −0.003 | 0.0004 |
| Our DFT code | r2scan+rvv10 | 500 | Cs2Hg2Al6H24 | 12.545 | 23 | −42641.98881 | 2.8107 5.6905 | 0.043 | 0.0005 |
| Our DFT code | r2scan+rvv10 | 500 | Cs2Hg2Al6H24 | 12.572 | 23 | −42641.98938 | 2.7857 5.6725 | 0.007 | 0.0002 |
| Our DFT code | r2scan+rvv10 | 500 | Cs2Hg2Al6H24 | 12.588 | 23 | −42641.98960 | 2.7622 5.6604 | −0.008 | 0.0011 |
| Our DFT code | r2scan+rvv10 | 500 | Cs2Hg2Al6H24 | 12.594 | 23 | −42641.98967 | 2.7491 5.6541 | −0.007 | 0.0009 |
| Our DFT code | r2scan+rvv10 | 500 | Cs2Hg2Al6H24 | 12.590 | 23 | −42641.98963 | 2.7526 5.6571 | −0.003 | 0.0013 |
